# A swap for S2: Ba3Ta4Ga13

Its self-consistent runs, the preliminary ones and those for corrections included. Energies and band edges depend on the cutoff and k-points, and different programs and functionals share no zero
| Program | Functional | Cutoff (eV) | Cell | Å³/atom | k-points | Energy (eV) | Pressure (GPa) | Largest force (eV/Å) |
| --- | --- | --- | --- | --- | --- | --- | --- | --- |
| Our DFT code | r2scan+rvv10 | 500 | Ba6Ta8Ga26 | 20.886 | 6 | −213835.73852 | −0.199 | 0.1041 |
| Our DFT code | r2scan+rvv10 | 500 | Ba6Ta8Ga26 | 20.850 | 18 | −213835.55837 | −0.001 | 0.0094 |
| Our DFT code | r2scan+rvv10 | 500 | Ba6Ta8Ga26 | 20.850 | 33 | −213835.54845 | −0.013 | 0.0352 |
| Our DFT code | r2scan+rvv10 | 500 | Ba12Ga52Ta16 | 20.850 | 4 | −427670.18850 | 0.402 | 0.0055 |
| Our DFT code | r2scan+rvv10 (spin) | 500 | Ba12Ga52Ta16 | 20.850 | 4 | −427670.18850 | 0.402 | 0.0055 |
| Our DFT code | r2scan+rvv10 | 500 | Ba12Ga52Ta16 | 20.850 | 5 | −427669.96978 | 0.770 | 0.0237 |
| Our DFT code | r2scan+rvv10 (spin) | 500 | Ba12Ga52Ta16 | 20.850 | 5 | −427669.96978 | 0.770 | 0.0237 |
| Our DFT code | r2scan+rvv10 | 500 | Ba12Ga52Ta16 | 20.850 | 5 | −427669.69793 | 0.639 | 0.0155 |
| Our DFT code | r2scan+rvv10 (spin) | 500 | Ba12Ga52Ta16 | 20.850 | 5 | −427669.69793 | 0.639 | 0.0155 |
| Our DFT code | r2scan+rvv10 | 500 | Ba6Ta8Ga26 | 20.850 | 59 | −213835.53727 | 0.004 | 0.0446 |
| Our DFT code | r2scan+rvv10 | 500 | Ba6Ta8Ga26 | 20.850 | 19 | −213835.55424 |  |  |
| Our DFT code | r2scan+rvv10 | 500 | Ba6Ta8Ga26 | 20.850 | 8 | −213835.53229 | 0.019 | 0.0664 |
| Our DFT code | r2scan+rvv10 | 500 | Ba12Ga52Ta16 | 20.850 | 30 | −427670.21404 | 0.400 | 0.0760 |
| Our DFT code | r2scan+rvv10 | 500 | Ba12Ta16Ga52 | 20.850 | 4 | −427671.09455 | 0.041 | 0.0145 |
| Our DFT code | r2scan+rvv10 | 500 | Ba12Ta16Ga52 | 20.850 | 30 | −427671.05869 | 0.033 | 0.0534 |
| Our DFT code | r2scan+rvv10 | 500 | Ba12Ga52Ta16 | 20.850 | 4 | −427669.02936 | 0.094 | 0.0114 |
| Our DFT code | r2scan+rvv10 (spin) | 500 | Ba12Ga52Ta16 | 20.850 | 4 | −427669.02936 | 0.094 | 0.0114 |
| Our DFT code | r2scan+rvv10 | 500 | Ba12Ga52Ta16 | 20.850 | 5 | −427668.70213 | 0.341 | 0.0113 |
| Our DFT code | r2scan+rvv10 (spin) | 500 | Ba12Ga52Ta16 | 20.850 | 5 | −427668.70213 | 0.341 | 0.0113 |
| Our DFT code | r2scan+rvv10 | 500 | Ba12Ga52Ta16 | 20.850 | 30 | −427669.06443 | 0.075 | 0.0572 |
| Our DFT code | r2scan+rvv10 | 500 | Ba12Ta16Ga52 | 20.850 | 4 | −427671.09543 | 0.043 | 0.0033 |
| Our DFT code | r2scan+rvv10 | 500 | Ba12Ta16Ga52 | 20.850 | 30 | −427671.05575 | 0.036 | 0.0501 |
